# Phonons of MoH in DFT: SiMo3H22

Calculated with VASP (r²SCAN+rVV10) and phonopy.

## The displacements

| Run | Atom | Displacement (Å) | Energy above the undisplaced cell (meV) | Restoring force over displacement (eV/Å²) | Electronic steps |
| --- | --- | --- | --- | --- | --- |
| 1 | Mo 1 | −0.0052 0.0090 0.0171 | 2.43 | 12.318 | 16 |
| 2 | H 49 | −0.0052 0.0090 0.0171 | 0.62 | 3.295 | 16 |
| 3 | Mo 1 | 0.0052 −0.0090 −0.0171 | 2.43 | 12.308 | 16 |
| 4 | H 49 | 0.0052 −0.0090 −0.0171 | 0.62 | 3.295 | 16 |

## The run that the report quotes

```
DAV:  10    -0.144378697179E+04    0.33830E-03   -0.21784E-03 36544   0.217E-01    0.189E-01
DAV:  11    -0.144378685002E+04    0.12178E-03   -0.59258E-04 36848   0.116E-01    0.122E-01
DAV:  12    -0.144378678637E+04    0.63644E-04   -0.33988E-04 37144   0.695E-02    0.602E-02
DAV:  13    -0.144378678136E+04    0.50075E-05   -0.24384E-04 37520   0.640E-02    0.304E-02
DAV:  14    -0.144378678022E+04    0.11438E-05   -0.78081E-05 36480   0.378E-02    0.247E-02
DAV:  15    -0.144378677157E+04    0.86466E-05   -0.14858E-05 25192   0.193E-02    0.108E-02
DAV:  16    -0.144378676927E+04    0.23075E-05   -0.39886E-06 17360   0.123E-02
   1 F= -.14437868E+04 E0= -.14436962E+04  d E =-.181044E+00
```

```
  FREE ENERGIE OF THE ION-ELECTRON SYSTEM (eV)
  ---------------------------------------------------
  free  energy   TOTEN  =     -1443.78676927 eV

  energy  without entropy=    -1443.60572552  energy(sigma->0) =    -1443.69624740
 POSITION                                       TOTAL-FORCE (eV/Angst)
 -----------------------------------------------------------------------------------
      0.00000      0.00000      0.00000         0.000390      0.013060      0.013620
      2.90493     -0.00000      0.00000        -0.002706      0.001122     -0.000197
      5.80986      0.00000      0.00000        -0.000162     -0.000031      0.000022
      0.00000      5.03149      0.00000         0.000500      0.001630     -0.000738
      7.26233     -2.51574      0.00000        -0.000346     -0.000575      0.001547
      1.45247      2.51574      0.00000        -0.005245     -0.004371      0.007803
      4.35740      2.51574      0.00000         0.000209      0.000077     -0.000258
      7.26233      2.51574      0.00000         0.000109      0.000242      0.000053
      2.90493      5.03149      0.00000         0.000009     -0.000485      0.000356
      5.80986      5.03149      0.00000         0.000867     -0.000063     -0.000365
      1.45247      7.54723      0.00000        -0.000238      0.000010     -0.000143
      4.35740     -2.51574      0.00000        -0.000045      0.000305     -0.000117
      0.00000     10.06298      4.74225         0.000522      0.000672     -0.001584
      2.90493      0.00000      4.74225         0.001437     -0.001163     -0.000186
      5.80986     -0.00000      4.74225         0.000470      0.000204      0.000276
      0.00000      5.03149      4.74225         0.000230      0.003581      0.000376
     -1.45246      2.51574      4.74225         0.000490     -0.000765     -0.002275
      1.45247      2.51574      4.74225        -0.000271     -0.001045     -0.001885
      4.35740      2.51574      4.74225         0.000013     -0.000611      0.000614
     -1.45246      7.54723      4.74225        -0.000287     -0.000043      0.000376
      2.90493      5.03149      4.74225        -0.000281      0.000117     -0.000168
      5.80986      5.03149      4.74225        -0.002234     -0.001420     -0.000069
      1.45247      7.54723      4.74225         0.000278      0.000226      0.000288
      4.35740      7.54723      4.74225         0.000216     -0.000647      0.000090
      0.00000     10.06298      2.37112         0.000486     -0.000302      0.001826
      2.90493      0.00000      2.37112        -0.001594      0.000464     -0.000769
      5.80986      0.00000      2.37112         0.000036      0.000313     -0.000107
      0.00000      5.03149      2.37112         0.000478      0.003003     -0.000158
      7.26233     -2.51574      2.37112        -0.014410      0.007588      0.015369
      1.45247      2.51574      2.37112         0.007657      0.002998      0.008323
      4.35740      2.51574      2.37112         0.000477     -0.000281      0.000341
      7.26233      2.51574      2.37112        -0.000398      0.000123     -0.000103
      2.90493      5.03149      2.37112        -0.000166     -0.000138     -0.000262
      5.80986      5.03149      2.37112        -0.000385     -0.000759     -0.000347
      1.45247      7.54723      2.37112         0.000188     -0.000004      0.000113
      4.35740      7.54723      2.37112        -0.000269     -0.000001      0.000087
      0.00000     10.06298      7.11337         0.000557     -0.000297      0.000571
      2.90493     10.06298      7.11337         0.002266      0.001171     -0.000094
      5.80986      0.00000      7.11337         0.000447     -0.000846     -0.002502
      0.00000      5.03149      7.11337        -0.003049      0.001510      0.000341
     -1.45246     12.57872      7.11337        -0.000433     -0.000237      0.000178
      1.45247      2.51574      7.11337         0.000184      0.000166      0.000330
      4.35740      2.51574      7.11337        -0.000852     -0.000116     -0.001741
     -1.45246      7.54723      7.11337         0.001047     -0.000316     -0.002047
      2.90493      5.03149      7.11337        -0.000376     -0.000124      0.000262
      5.80986      5.03149      7.11337         0.000212     -0.001723     -0.000280
      1.45247      7.54723      7.11337         0.000023      0.000273     -0.000137
      4.35740      7.54723      7.11337         0.000457     -0.000410      0.000078
     -0.00522      1.68621      1.20262         0.077338     -0.120272     -0.201428
      2.90493      1.67716      1.18556        -0.011900     -0.002247     -0.000385
      5.80986      1.67716      1.18556         0.009314      0.003691      0.004066
      0.00000      6.70865      1.18556         0.006362      0.004073      0.002019
      7.26233     -0.83858      1.18556        -0.013684      0.025128      0.000383
      1.45247      4.19291      1.18556         0.019804      0.017776     -0.000832
      4.35740      4.19291      1.18556         0.007170      0.001653      0.001355
      7.26233      4.19291      1.18556         0.009053      0.010227     -0.000669
      2.90493      6.70865      1.18556         0.004253      0.001086      0.002715
      5.80986      6.70865      1.18556        -0.002977      0.003517     -0.000670
      1.45247      9.22439      1.18556        -0.001761      0.029447      0.000468
      4.35740     -0.83858      1.18556         0.004634      0.003163      0.002822
      0.00000     11.74014      5.92781         0.005128      0.004670     -0.007409
      2.90493      1.67716      5.92781         0.011438      0.001161      0.013301
      5.80986      1.67716      5.92781         0.005095      0.005762     -0.007582
      0.00000      6.70865      5.92781         0.002858      0.002462      0.006330
     -1.45246      4.19291      5.92781         0.002355      0.009230      0.017821
      1.45247      4.19291      5.92781         0.009617      0.006235      0.006776
      4.35740      4.19291      5.92781         0.007694      0.001962      0.004496
     -1.45246      9.22439      5.92781         0.004759     -0.003154      0.011902
      2.90493      6.70865      5.92781         0.005486      0.003835     -0.002683
      5.80986      6.70865      5.92781         0.002817      0.004363      0.005907
      1.45247      9.22439      5.92781         0.006635      0.000756      0.002936
      4.35740      9.22439      5.92781         0.005721      0.005730      0.006081
      1.45247      0.83858      3.55669         0.007249     -0.009506      0.006700
      4.35740      0.83858      3.55669        -0.005453     -0.001100      0.000996
      7.26233      0.83858      3.55669        -0.007176     -0.004039      0.001087
      1.45247      5.87007      3.55669        -0.006347     -0.002596      0.002494
      0.00000      3.35433      3.55669        -0.006607      0.017653      0.024115
      2.90493      3.35433      3.55669        -0.004622     -0.000290     -0.001767
      5.80986      3.35433      3.55669        -0.005483     -0.003922      0.000442
      0.00000      8.38581      3.55669        -0.005322     -0.001131     -0.004022
      4.35740      5.87007      3.55669        -0.004890     -0.001169      0.003554
      7.26233      5.87007      3.55669        -0.022188     -0.011107      0.014057
      2.90493      8.38581      3.55669        -0.006544     -0.004354      0.002033
      5.80986     -1.67716      3.55669        -0.014730      0.000386     -0.001142
      1.45247     10.90156      8.29894        -0.004889     -0.003255      0.000617
      4.35740      0.83858      8.29894         0.007026      0.007247      0.014074
     -1.45246      5.87007      8.29894        -0.022434      0.007681      0.023027
      1.45247      5.87007      8.29894        -0.006830     -0.003176      0.002022
      0.00000      3.35433      8.29894        -0.004618     -0.002971      0.002454
      2.90493      3.35433      8.29894        -0.007081     -0.003722     -0.005049
      5.80986      3.35433      8.29894        -0.008275     -0.016989      0.005414
      0.00000      8.38581      8.29894        -0.009668     -0.003188     -0.001836
      4.35740      5.87007      8.29894        -0.003957     -0.003382      0.001628
     -1.45246     10.90156      8.29894        -0.008443     -0.002258      0.002531
      2.90493      8.38581      8.29894        -0.006754     -0.002117      0.003432
      5.80986      8.38581      8.29894        -0.005679      0.004967     -0.001290
 -----------------------------------------------------------------------------------
    total drift:                                0.000031     -0.000117     -0.000224
```

## Frequencies at the wave vectors that the supercell holds, in THz

(−0.333, 0.167, −0.167): 3.78 4.21 4.98 5.72 6.26 6.50 24.01 26.46 27.31 27.43 28.40 32.19

(0.000, 0.000, 0.500): 3.87 3.87 3.87 3.87 5.70 5.70 27.68 27.68 27.68 27.68 29.19 29.19

(0.167, −0.333, 0.333): 4.04 4.23 4.94 5.03 6.61 6.63 26.09 27.24 27.32 27.67 28.03 31.05

(0.500, 0.500, 0.500): 4.31 4.31 5.29 5.29 7.36 7.36 27.42 27.42 28.42 28.42 28.87 28.87

(0.500, 0.500, 0.000): 4.35 5.27 5.37 6.31 6.58 7.57 23.59 26.81 27.92 28.22 28.45 32.61

(0.333, 0.333, 0.167): 4.56 5.55 5.55 6.22 6.88 6.88 24.84 26.84 26.84 28.61 28.61 32.23

(0.333, 0.333, −0.333): 4.65 4.65 5.53 6.18 7.09 7.09 26.65 27.13 27.13 28.43 28.43 30.86
